# Searches of neighbouring compositions: Nb5Ag3Cl28

DFT here is VASP in r²SCAN+rVV10. “The potential” is a learned interatomic potential.

Nb2AgCl10, as DFT relaxed it:
P-1; a 6.280, b 9.597, c 11.992, α 107.0, β 91.3, γ 108.1
Nb 2i 0.401 0.278 0.992
Nb 2i 0.069 0.667 0.506
Ag 2i 0.700 0.894 0.428
Cl 2i 0.741 0.350 0.109
Cl 2i 0.739 0.621 0.381
Cl 2i 0.274 0.828 0.387
Cl 2i 0.191 0.165 0.112
Cl 2i 0.371 0.539 0.115
Cl 2i 0.150 0.456 0.364
Cl 2i 0.404 0.744 0.626
Cl 2i 0.003 0.099 0.372
Cl 2i 0.534 0.926 0.139
Cl 2i 0.091 0.257 0.871
Nb has 6 Cl at 2.27–2.57 Å; Ag has 5 Cl at 2.54–2.98 Å; Nb–Nb contacts of 3.01 Å.

The relaxation of Nb2AgCl10 on the coarser k-mesh, printed by the script:
step   energy/eV  volume/Å³  force/(eV/Å)  pressure/GPa  cycles
   1  -293.10605    644.929        0.3096         1.066      13
   2  -293.10692    657.911        0.3042         0.712      14
   3  -293.14627     652.26        0.0894         0.094      14
   4  -293.14734     651.53        0.0353         0.079      13

VASP's OSZICAR for Nb2AgCl10, on the final 4×3×2 k-mesh:
       N       E                     dE             d eps       ncg     rms          rms(c)
DAV:   1    -0.293186630230E+03   -0.29319E+03   -0.15528E-04  4576   0.119E-01    0.193E-02
DAV:   2    -0.293186627307E+03    0.29223E-05   -0.39809E-06  2840   0.228E-02    0.193E-02
DAV:   3    -0.293186625724E+03    0.15836E-05   -0.16200E-06  2480   0.125E-02    0.185E-02
DAV:   4    -0.293186623592E+03    0.21312E-05   -0.15640E-05  3400   0.433E-02    0.169E-02
DAV:   5    -0.293186623761E+03   -0.16853E-06   -0.27866E-06  2464   0.819E-03
   1 F= -.29318662E+03 E0= -.29318662E+03  d E =-.933264E-23

NbAgCl5, as DFT relaxed it:
P-1; a 6.174, b 6.573, c 9.230, α 72.2, β 85.6, γ 66.5
Nb 2i 0.538 0.876 0.669
Ag 2i 0.697 0.649 0.095
Cl 2i 0.787 0.767 0.465
Cl 2i 0.823 0.511 0.844
Cl 2i 0.673 0.352 0.348
Cl 2i 0.317 0.935 0.898
Cl 2i 0.754 0.068 0.715
Nb has 6 Cl at 2.30–2.48 Å; Ag has 5 Cl at 2.59–2.76 Å; Nb–Nb contacts of 3.02 Å.

The relaxation of NbAgCl5 on the coarser k-mesh, printed by the script:
step   energy/eV  volume/Å³  force/(eV/Å)  pressure/GPa  cycles
   1  -165.26921    325.879        0.3272         0.819      11
   2  -165.26372    332.429        0.3194         0.395      14
   3   -165.2906    325.961        0.0554         0.188      13
   4   -165.2925    326.756        0.0521         0.027      13
   5  -165.29436    326.675        0.0261         0.109      15
   6  -165.29438    326.519        0.0073         0.103      15

VASP's OSZICAR for NbAgCl5, on the final 4×4×3 k-mesh:
       N       E                     dE             d eps       ncg     rms          rms(c)
DAV:   1    -0.165617102548E+03   -0.16562E+03   -0.50709E+00  6804   0.170E+01    0.234E+01
DAV:   2    -0.165304936472E+03    0.31217E+00   -0.10475E+00  7120   0.115E+01    0.123E+01
DAV:   3    -0.165309380165E+03   -0.44437E-02   -0.32905E-01  7124   0.585E+00    0.182E+00
DAV:   4    -0.165295835327E+03    0.13545E-01   -0.71600E-02  6720   0.253E+00    0.172E+00
DAV:   5    -0.165296054646E+03   -0.21932E-03   -0.22186E-02  7284   0.162E+00    0.341E-01
DAV:   6    -0.165295898493E+03    0.15615E-03   -0.41386E-03  6760   0.620E-01    0.227E-01
DAV:   7    -0.165295885112E+03    0.13381E-04   -0.61906E-04  7258   0.165E-01    0.242E-01
DAV:   8    -0.165295803968E+03    0.81144E-04   -0.25137E-04  7200   0.119E-01    0.300E-02
DAV:   9    -0.165295803114E+03    0.85325E-06   -0.74828E-05  6010   0.557E-02    0.146E-02
DAV:  10    -0.165295802955E+03    0.15931E-06   -0.27321E-06  3272   0.203E-02
   1 F= -.16529580E+03 E0= -.16529580E+03  d E =-.883387E-19

Nb2Ag3Cl13, as DFT relaxed it:
P1; a 5.836, b 6.264, c 24.680, α 84.8, β 89.9, γ 89.6
Nb 0.410 0.459 0.831
Nb 0.427 0.248 0.176
Nb 0.911 0.033 0.630
Nb 0.411 0.678 0.377
Ag 0.850 0.900 0.919
Ag 0.869 0.328 0.020
Ag 0.379 0.417 0.997
Ag 0.309 0.817 0.067
Ag 0.485 0.121 0.485
Ag 0.987 0.591 0.522
Cl 0.648 0.769 0.834
Cl 0.177 0.439 0.101
Cl 0.178 0.852 0.313
Cl 0.682 0.854 0.693
Cl 0.169 0.385 0.390
Cl 0.159 0.742 0.620
Cl 0.176 0.644 0.769
Cl 0.652 0.550 0.164
Cl 0.179 0.954 0.165
Cl 0.651 0.289 0.907
Cl 0.181 0.378 0.237
Cl 0.652 0.324 0.770
Cl 0.156 0.064 0.988
Cl 0.694 0.696 0.010
Cl 0.653 0.972 0.386
Cl 0.687 0.870 0.557
Cl 0.664 0.325 0.616
Cl 0.183 0.842 0.449
Cl 0.663 0.065 0.237
Cl 0.181 0.156 0.839
Cl 0.128 0.217 0.550
Cl 0.628 0.496 0.456
Cl 0.148 0.179 0.689
Cl 0.655 0.535 0.317
Cl 0.188 0.601 0.906
Cl 0.635 0.107 0.099
Nb has 6 Cl at 2.27–2.56 Å; Ag has 4 to 6 Cl at 2.51–3.11 Å.

The relaxation of Nb2Ag3Cl13 on the coarser k-mesh, printed by the script:
step   energy/eV  volume/Å³  force/(eV/Å)  pressure/GPa  cycles
   1  -410.34723    891.798         0.322         0.949      10
   2  -410.33994    909.748        0.3196         0.613      14
   3  -410.42809    892.344        0.1595         0.503      15
   4  -410.45534    899.883        0.0438         0.012      14
   5  -410.45992    898.442        0.0607        -0.024      15
   6  -410.46157    898.474        0.0347          0.05      17

VASP's OSZICAR for Nb2Ag3Cl13, on the final 4×4×1 k-mesh:
       N       E                     dE             d eps       ncg     rms          rms(c)
DAV:   1    -0.410670563733E+03   -0.41067E+03   -0.10229E+01  5696   0.132E+01    0.326E+01
DAV:   2    -0.410613790988E+03    0.56773E-01   -0.67558E-01  6584   0.401E+00    0.172E+01
DAV:   3    -0.410638222293E+03   -0.24431E-01   -0.19399E-01  6776   0.230E+00    0.627E+00
DAV:   4    -0.410593650662E+03    0.44572E-01   -0.62270E-02  6688   0.138E+00    0.314E+00
DAV:   5    -0.410595505259E+03   -0.18546E-02   -0.11046E-02  6248   0.456E-01    0.127E+00
DAV:   6    -0.410596129251E+03   -0.62399E-03   -0.36687E-03  6864   0.253E-01    0.332E-01
DAV:   7    -0.410595872484E+03    0.25677E-03   -0.64805E-04  6720   0.108E-01    0.277E-01
DAV:   8    -0.410595841302E+03    0.31182E-04   -0.33906E-04  5864   0.567E-02    0.208E-01
DAV:   9    -0.410595832627E+03    0.86747E-05   -0.89461E-05  5080   0.289E-02
   1 F= -.41059583E+03 E0= -.41059583E+03  d E =-.453269E-15

NbAg2Cl7, as DFT relaxed it:
P21/c; a 11.883, b 7.247, c 12.098, α 90.0, β 111.8, γ 90.0
Nb 4e 0.812 0.119 0.586
Ag 4e 0.564 0.130 0.739
Ag 4e 0.587 0.617 0.606
Cl 4e 0.419 0.128 0.113
Cl 4e 0.600 0.123 0.443
Cl 4e 0.858 0.141 0.988
Cl 4e 0.742 0.343 0.701
Cl 4e 0.147 0.387 0.021
Cl 4e 0.005 0.613 0.760
Cl 4e 0.263 0.390 0.805
Nb has 6 Cl at 2.28–2.48 Å; Ag has 5 or 6 Cl at 2.54–2.97 Å.

The relaxation of NbAg2Cl7 on the coarser k-mesh, printed by the script:
step   energy/eV  volume/Å³  force/(eV/Å)  pressure/GPa  cycles
   1  -461.94324    971.173        0.3076         0.848       9
   2  -461.94672    951.873        0.3116         1.243      16
   3  -462.04656    955.802        0.1257         0.549      13
   4  -462.06914    975.139        0.0905        -0.208      13
   5  -462.08705    969.849        0.0335         0.052      14
   6  -462.09101    963.872        0.0416         0.221      13
   7  -462.09217    967.404        0.0295          0.12      14

VASP's OSZICAR for NbAg2Cl7, on the final 3×2×2 k-mesh:
       N       E                     dE             d eps       ncg     rms          rms(c)
DAV:   1    -0.462167347478E+03   -0.46217E+03   -0.10846E+01  4068   0.110E+01    0.318E+01
DAV:   2    -0.462179529490E+03   -0.12182E-01   -0.76455E-01  6496   0.422E+00    0.151E+01
DAV:   3    -0.462155576112E+03    0.23953E-01   -0.18104E-01  5670   0.112E+00    0.441E+00
DAV:   4    -0.462156997828E+03   -0.14217E-02   -0.40513E-02  5992   0.798E-01    0.934E-01
DAV:   5    -0.462157049766E+03   -0.51939E-04   -0.42585E-03  6026   0.299E-01    0.484E-01
DAV:   6    -0.462156712290E+03    0.33748E-03   -0.20314E-03  5856   0.204E-01    0.358E-01
DAV:   7    -0.462156618088E+03    0.94202E-04   -0.29843E-04  5850   0.886E-02    0.655E-02
DAV:   8    -0.462156599343E+03    0.18745E-04   -0.22418E-04  5256   0.361E-02    0.687E-02
DAV:   9    -0.462156596024E+03    0.33190E-05   -0.16626E-05  2786   0.320E-02
   1 F= -.46215660E+03 E0= -.46215660E+03  d E =-.436277E-27

NbCl5, as DFT relaxed it:
P-1; a 6.119, b 6.692, c 9.107, α 108.8, β 90.8, γ 116.0
Nb 2i 0.392 0.277 0.277
Cl 2i 0.744 0.684 0.455
Cl 2i 0.622 0.120 0.353
Cl 2i 0.575 0.314 0.065
Cl 2i 0.192 0.493 0.253
Cl 2i 0.049 0.919 0.168
Nb has 6 Cl at 2.27–2.56 Å.

The relaxation of NbCl5 on the coarser k-mesh, printed by the script:
step   energy/eV  volume/Å³  force/(eV/Å)  pressure/GPa  cycles
   1   -127.8664    350.042        0.0472        -0.658       9
   2   -127.9012    343.087        0.0524        -0.554      12
   3  -127.97768    324.682        0.0407        -0.256      12
   4  -127.99893    310.945        0.0208         0.139      12
   5  -127.99912    311.791        0.0125         0.095      14

VASP's OSZICAR for NbCl5, on the final 4×4×3 k-mesh:
       N       E                     dE             d eps       ncg     rms          rms(c)
DAV:   1    -0.128047817464E+03   -0.12805E+03   -0.33238E+00  3646   0.964E+00    0.254E+01
DAV:   2    -0.128009901507E+03    0.37916E-01   -0.17600E-01  4472   0.306E+00    0.118E+01
DAV:   3    -0.128009353972E+03    0.54754E-03   -0.70759E-02  5064   0.206E+00    0.315E+00
DAV:   4    -0.128000308641E+03    0.90453E-02   -0.17984E-02  4656   0.113E+00    0.157E+00
DAV:   5    -0.128000651561E+03   -0.34292E-03   -0.27488E-03  4032   0.301E-01    0.532E-01
DAV:   6    -0.128000878866E+03   -0.22730E-03   -0.12856E-03  4160   0.163E-01    0.121E-01
DAV:   7    -0.128000791350E+03    0.87516E-04   -0.91369E-05  4648   0.734E-02    0.135E-01
DAV:   8    -0.128000788501E+03    0.28493E-05   -0.16161E-04  4056   0.458E-02    0.127E-02
DAV:   9    -0.128000788293E+03    0.20724E-06   -0.99159E-06  3016   0.195E-02
   1 F= -.12800079E+03 E0= -.12800079E+03  d E =-.140423E-15

AgCl, as DFT relaxed it:
Fm-3m; a 5.501, b 5.501, c 5.501, α 90.0, β 90.0, γ 90.0
Ag 4a 0.000 0.000 0.000
Cl 4b 0.500 0.000 0.000
Ag has 6 Cl at 2.75 Å.

The relaxation of AgCl on the coarser k-mesh, printed by the script:
step  energy/eV  volume/Å³  force/(eV/Å)  pressure/GPa  cycles
   1  -25.82283     42.888             0        -1.427       8
   2  -25.82828     42.036             0        -0.418      12
   3   -25.8289     41.613             0         0.152      11

VASP's OSZICAR for AgCl, on the final 7×7×7 k-mesh:
       N       E                     dE             d eps       ncg     rms          rms(c)
DAV:   1    -0.258388769319E+02   -0.25839E+02   -0.69300E-01  1616   0.733E+00    0.960E-01
DAV:   2    -0.258319063663E+02    0.69706E-02   -0.34863E-02  1920   0.233E+00    0.648E-01
DAV:   3    -0.258307512688E+02    0.11551E-02   -0.31037E-03  1952   0.574E-01    0.261E-01
DAV:   4    -0.258305817117E+02    0.16956E-03   -0.91029E-04  1888   0.461E-01    0.364E-02
DAV:   5    -0.258305671997E+02    0.14512E-04   -0.91337E-05  1968   0.148E-01    0.170E-02
DAV:   6    -0.258305713886E+02   -0.41889E-05   -0.65611E-06  1952   0.157E-02    0.820E-03
DAV:   7    -0.258305731104E+02   -0.17218E-05   -0.80795E-07  1744   0.570E-03    0.143E-03
DAV:   8    -0.258305731212E+02   -0.10714E-07   -0.10670E-07  1184   0.411E-03
   1 F= -.25830573E+02 E0= -.25830573E+02  d E =-.128930E-15

NbCl4, as DFT relaxed it:
C2/m; a 11.756, b 6.802, c 8.183, α 90.0, β 132.0, γ 90.0
Nb 4g 0.000 0.781 0.000
Cl 4i 0.310 0.000 0.841
Cl 4i 0.717 0.500 0.182
Cl 8j 0.030 0.245 0.308
Nb has 6 Cl at 2.31–2.54 Å; Nb–Nb contacts of 2.99 Å.

The relaxation of NbCl4 on the coarser k-mesh, printed by the script:
step   energy/eV  volume/Å³  force/(eV/Å)  pressure/GPa  cycles
   1  -113.64678    277.908        0.0849        -0.781       9
   2  -113.68174     272.38        0.0772        -0.676      11
   3  -113.75304    259.929        0.0757        -0.432      12
   4  -113.79751    247.766        0.0587        -0.025      12
   5  -113.80212     240.83         0.027         0.179      12
   6  -113.80327    243.269        0.0049         0.087      13

VASP's OSZICAR for NbCl4, on the final 4×4×4 k-mesh:
       N       E                     dE             d eps       ncg     rms          rms(c)
DAV:   1    -0.113823484944E+03   -0.11382E+03   -0.27895E+00  3160   0.976E+00    0.246E+01
DAV:   2    -0.113811838933E+03    0.11646E-01   -0.14385E-01  3688   0.257E+00    0.120E+01
DAV:   3    -0.113804044612E+03    0.77943E-02   -0.64538E-02  3456   0.126E+00    0.353E+00
DAV:   4    -0.113804684360E+03   -0.63975E-03   -0.10981E-02  3512   0.600E-01    0.402E-01
DAV:   5    -0.113804763214E+03   -0.78855E-04   -0.71378E-04  3544   0.163E-01    0.216E-01
DAV:   6    -0.113804776569E+03   -0.13355E-04   -0.21800E-04  3688   0.968E-02    0.919E-02
DAV:   7    -0.113804766474E+03    0.10095E-04   -0.50477E-05  3392   0.333E-02    0.285E-02
DAV:   8    -0.113804766747E+03   -0.27314E-06   -0.11919E-05  2560   0.183E-02
   1 F= -.11380477E+03 E0= -.11380477E+03  d E =-.684579E-47

Cl, as DFT relaxed it:
Cmce; a 6.240, b 4.033, c 8.147, α 90.0, β 90.0, γ 90.0
Cl 8f 0.500 0.624 0.607
Cl–Cl contacts of 2.01 Å.

The relaxation of Cl on the coarser k-mesh, printed by the script:
step  energy/eV  volume/Å³  force/(eV/Å)  pressure/GPa  cycles
   1  -23.66124    116.635        0.1035        -0.863       8
   2  -23.67282    114.316        0.1078        -0.774       8
   3  -23.70337    108.777        0.0908        -0.521      10
   4  -23.72054    104.016        0.0641        -0.187       9
   5  -23.72229    101.725        0.0062         0.141       8
   6  -23.72254    102.509        0.0015         0.087      10

VASP's OSZICAR for Cl, on the final 10×10×4 k-mesh:
       N       E                     dE             d eps       ncg     rms          rms(c)
DAV:   1    -0.237253834273E+02   -0.23725E+02   -0.67795E-01  6016   0.501E+00    0.147E+00
DAV:   2    -0.237227980516E+02    0.25854E-02   -0.18801E-02  8072   0.640E-01    0.880E-01
DAV:   3    -0.237225811953E+02    0.21686E-03   -0.40107E-03  7096   0.297E-01    0.803E-02
DAV:   4    -0.237225615765E+02    0.19619E-04   -0.32160E-04  7400   0.830E-02    0.334E-02
DAV:   5    -0.237225591882E+02    0.23884E-05   -0.34636E-05  7776   0.254E-02    0.232E-02
DAV:   6    -0.237225604583E+02   -0.12701E-05   -0.29914E-06  7424   0.112E-02    0.831E-03
DAV:   7    -0.237225612304E+02   -0.77212E-06   -0.10782E-06  4920   0.471E-03
   1 F= -.23722561E+02 E0= -.23722561E+02  d E =-.555138E-15

The lowest states of the two searches for NbAg2Cl7, in the potential:
group  atoms  Å³/atom  meV/atom
P21/c     40    24.28       0.0
P-1       40    24.69       4.0
P-1       20    24.83       4.4
P1        40    24.40       6.6
P-1       20    23.95       6.8
P1        20    25.24       7.2
P-1       20    24.92       7.3
P-1       20    25.08       7.5
P1        40    24.43       7.6
P21       20    24.59      10.2
P-1       20    24.29      11.2
P1        20    25.16      11.3

The lowest of them:
P21/c; a 12.036, b 7.151, c 12.167, α 90.0, β 112.0, γ 90.0
Nb 4e 0.813 0.617 0.085
Ag 4e 0.579 0.639 0.242
Ag 4e 0.596 0.122 0.102
Cl 4e 0.432 0.618 0.620
Cl 4e 0.606 0.620 0.951
Cl 4e 0.859 0.643 0.488
Cl 4e 0.751 0.846 0.203
Cl 4e 0.149 0.879 0.519
Cl 4e 0.006 0.108 0.263
Cl 4e 0.257 0.889 0.301
Nb has 6 Cl at 2.27–2.48 Å; Ag has 5 Cl at 2.52–2.99 Å.

The lowest states of the two searches for NbAg3Cl8, in the potential:
group  atoms  Å³/atom  meV/atom
P21       24    25.02       0.0
P21       24    24.58       0.3
P1        24    25.98       3.2
C2/c      48    24.57       3.6
P-1       24    24.46       3.6
P1        24    24.05       3.6
R-3       12    23.17      11.2
P21       48    24.51      11.4
P1        24    23.87      11.7
P1        48    24.11      11.8
P21/c     24    24.64      12.0
C2/c      24    24.89      12.2

The lowest of them:
P1; a 5.923, b 6.202, c 16.353, α 90.0, β 90.8, γ 90.0
Nb 0.031 0.818 0.146
Nb 0.516 0.319 0.848
Ag 0.959 0.292 0.316
Ag 0.587 0.792 0.677
Ag 0.046 0.778 0.457
Ag 0.502 0.279 0.537
Ag 0.493 0.801 0.362
Ag 0.054 0.299 0.632
Cl 0.785 0.571 0.568
Cl 0.764 0.071 0.426
Cl 0.802 0.639 0.057
Cl 0.745 0.139 0.937
Cl 0.249 0.013 0.256
Cl 0.299 0.513 0.737
Cl 0.259 0.974 0.582
Cl 0.290 0.473 0.411
Cl 0.245 0.985 0.052
Cl 0.301 0.486 0.942
Cl 0.820 0.653 0.263
Cl 0.728 0.153 0.731
Cl 0.778 0.104 0.161
Cl 0.769 0.604 0.833
Cl 0.281 0.540 0.168
Cl 0.266 0.040 0.826
Nb has 6 Cl at 2.26–2.52 Å; Ag has 4 or 5 Cl at 2.50–2.99 Å.

The lowest states of the two searches for Nb2Ag3Cl13, in the potential:
group  atoms  Å³/atom  meV/atom
P1        36    24.77       0.0
P1        36    24.40       1.8
P1        36    25.82       1.8
P1        36    24.22       1.9
P1        36    25.97       2.2
P1        36    24.62       2.6
P1        36    24.59      10.4
P1        36    24.61      10.4
P1        36    25.15      12.4
P1        36    25.20      12.5
P1        36    24.37      12.8
P1        36    24.38      12.8

The lowest of them:
P1; a 5.815, b 6.149, c 25.046, α 95.2, β 90.2, γ 90.8
Nb 0.582 0.463 0.172
Nb 0.577 0.251 0.822
Nb 0.086 0.033 0.370
Nb 0.592 0.683 0.624
Ag 0.190 0.875 0.078
Ag 0.131 0.314 0.969
Ag 0.614 0.389 0.012
Ag 0.692 0.830 0.931
Ag 0.517 0.120 0.512
Ag 0.013 0.596 0.482
Cl 0.338 0.773 0.169
Cl 0.808 0.440 0.899
Cl 0.825 0.867 0.686
Cl 0.311 0.847 0.309
Cl 0.838 0.392 0.611
Cl 0.832 0.744 0.379
Cl 0.815 0.651 0.233
Cl 0.340 0.545 0.835
Cl 0.828 0.959 0.831
Cl 0.332 0.294 0.098
Cl 0.820 0.398 0.764
Cl 0.342 0.321 0.231
Cl 0.863 0.057 0.012
Cl 0.328 0.676 0.989
Cl 0.346 0.973 0.615
Cl 0.308 0.866 0.442
Cl 0.340 0.324 0.384
Cl 0.815 0.851 0.552
Cl 0.345 0.065 0.761
Cl 0.809 0.162 0.161
Cl 0.875 0.220 0.448
Cl 0.376 0.494 0.546
Cl 0.853 0.188 0.312
Cl 0.353 0.530 0.682
Cl 0.795 0.619 0.099
Cl 0.364 0.089 0.895
Nb has 6 Cl at 2.26–2.53 Å; Ag has 4 or 5 Cl at 2.50–2.99 Å.

The lowest states of the two searches for NbAg2Cl6, in the potential:
group  atoms  Å³/atom  meV/atom
P-1       18    24.01       0.0
P-1       18    24.00       0.0
P-1       18    24.66       0.1
P-1       18    24.41       2.1
P-1       18    24.39       2.8
P1        27    24.02       5.0
P1        54    23.96       5.2
P1        18    23.15       5.2
P21/c     18    22.57       8.0
P-1       18    22.86       9.2
P-1       18    24.71       9.5
P1        27    22.94      10.1

The lowest of them:
P-1; a 6.417, b 7.374, c 9.209, α 94.5, β 90.7, γ 95.6
Nb 2i 0.010 0.636 0.634
Ag 1a 0.000 0.000 0.000
Ag 2i 0.474 0.082 0.187
Ag 1e 0.500 0.500 0.000
Cl 2i 0.338 0.181 0.925
Cl 2i 0.842 0.336 0.117
Cl 2i 0.112 0.062 0.304
Cl 2i 0.322 0.793 0.560
Cl 2i 0.702 0.498 0.723
Cl 2i 0.842 0.655 0.398
Nb has 6 Cl at 2.32–2.46 Å; Ag has 5 or 6 Cl at 2.52–2.98 Å; Nb–Nb contacts of 3.05 Å.

The lowest states of the two searches for NbAgCl5, in the potential:
group  atoms  Å³/atom  meV/atom
P-1       14    23.28       0.0
P-1       14    23.30       0.0
P-1       14    23.32       2.1
P-1       14    23.57       3.1
P-1       14    23.57       3.1
P1        42    23.58       3.2
P-1       14    23.55       3.2
P-1       28    23.60       3.5
P-1       28    23.61       4.1
P-1       42    23.67       4.2
P-1       28    23.67       4.3
P-1       14    23.63       4.9

The lowest of them:
P-1; a 6.135, b 6.495, c 9.287, α 72.3, β 85.7, γ 67.7
Nb 2i 0.532 0.883 0.670
Ag 2i 0.696 0.649 0.093
Cl 2i 0.782 0.764 0.471
Cl 2i 0.805 0.522 0.846
Cl 2i 0.684 0.345 0.347
Cl 2i 0.306 0.949 0.893
Cl 2i 0.751 0.077 0.711
Nb has 6 Cl at 2.28–2.47 Å; Ag has 5 Cl at 2.59–2.87 Å; Nb–Nb contacts of 3.04 Å.

The lowest states of the two searches for Nb2AgCl10, in the potential:
group  atoms  Å³/atom  meV/atom
P-1       26    24.80       0.0
P1        26    24.92       0.7
P-1       26    25.00       0.9
P1        26    24.86       1.1
P1        52    24.86       1.2
P1        26    24.91       1.2
P1        26    24.91       1.3
P1        26    24.91       1.4
P1        26    24.99       1.7
P-1       26    24.95       2.3
P-1       26    25.00       2.5
P1        26    24.98       2.6

The lowest of them:
P1; a 6.230, b 9.615, c 11.966, α 107.3, β 91.2, γ 108.2
Nb 0.892 0.280 0.000
Nb 0.558 0.670 0.516
Nb 0.418 0.334 0.503
Nb 0.085 0.724 0.018
Ag 0.191 0.895 0.440
Ag 0.785 0.109 0.578
Cl 0.231 0.355 0.118
Cl 0.226 0.619 0.391
Cl 0.761 0.829 0.396
Cl 0.681 0.169 0.122
Cl 0.859 0.540 0.124
Cl 0.640 0.458 0.374
Cl 0.893 0.744 0.635
Cl 0.490 0.102 0.380
Cl 0.018 0.926 0.148
Cl 0.581 0.259 0.882
Cl 0.750 0.385 0.628
Cl 0.746 0.648 0.901
Cl 0.296 0.835 0.897
Cl 0.215 0.175 0.623
Cl 0.336 0.546 0.645
Cl 0.118 0.463 0.895
Cl 0.395 0.745 0.137
Cl 0.958 0.078 0.871
Cl 0.486 0.902 0.639
Cl 0.083 0.260 0.384
Nb has 6 Cl at 2.26–2.57 Å; Ag has 5 Cl at 2.55–2.95 Å; Nb–Nb contacts of 3.02 Å.

The lowest states of the two searches for NbCl5, in the potential:
group  atoms  Å³/atom  meV/atom
P21/c     24    25.45       0.0
P21/c     24    25.45       0.0
P-1       12    25.42       0.1
P-1       12    25.42       0.1
P-1       12    25.43       0.1
P-1       12    25.42       0.1
C2/c      24    25.41       0.3
P21/c     24    25.56       0.4
P21/c     24    25.57       0.4
C2/m      12    25.42       0.4
C2/m      12    25.43       0.4
P-1       24    25.53       1.0

The lowest of them:
P21/c; a 9.292, b 5.754, c 12.073, α 90.0, β 108.9, γ 90.0
Nb 4e 0.224 0.996 0.556
Cl 4e 0.384 0.753 0.011
Cl 4e 0.804 0.728 0.105
Cl 4e 0.806 0.266 0.798
Cl 4e 0.001 0.229 0.579
Cl 4e 0.386 0.258 0.181
Nb has 6 Cl at 2.26–2.55 Å.
